# Tests for magnetic moments: K2NaCa6Ta6Tl2CuO24

The nominal charges in K2NaCa6Ta6Tl2CuO24 are K +1, Na +1, Ca +2, Ta +5, Tl +1, Cu +1 and O -2.

Our DFT code, spin-polarised r²SCAN, polymorph F1 (state F1-1), seeded moments: parallel (some lines and columns)
Crystal: 42 atoms, lattice volume = 664.774 Å³
Starting moments: Σ|m| = 42 μB on 42 of 42 sites
SCF iter   1: F=-118402.804500 eV  dr2=3.90e1  M=0.000 μB ∫|m|=6.279 μB
SCF iter   2: F=-118415.317497 eV  dr2=1.59e1  M=0.000 μB ∫|m|=4.668 μB
SCF iter  11: F=-118421.527979 eV  dr2=1.07e-4  M=0.000 μB ∫|m|=0.077 μB
SCF iter  20: F=-118421.528186 eV  dr2=1.18e-10  M=0.000 μB ∫|m|=0.000 μB
SCF converged after 20 iterations
Magnetization: 0.0000 μB (177.0000 up, 177.0000 down)
Absolute magnetization: 0.0000 μB (∫|ρ↑−ρ↓|, with the PAW one-centre terms)
E sigma→0 (E₀):  -118421.528186 eV

Our DFT code, spin-polarised r²SCAN, polymorph F1 (state F1-1), seeded moments: opposed 1 (some lines and columns)
Crystal: 42 atoms, lattice volume = 664.774 Å³
Starting moments: Σ|m| = 42 μB on 42 of 42 sites
SCF iter   1: F=-118401.875869 eV  dr2=3.87e1  M=0.000 μB ∫|m|=7.558 μB
SCF iter   2: F=-118414.743762 eV  dr2=1.58e1  M=0.000 μB ∫|m|=6.044 μB
SCF iter  11: F=-118421.527993 eV  dr2=1.81e-4  M=0.000 μB ∫|m|=0.049 μB
SCF iter  20: F=-118421.528186 eV  dr2=2.04e-10  M=0.000 μB ∫|m|=0.000 μB
SCF converged after 20 iterations
Magnetization: 0.0000 μB (177.0000 up, 177.0000 down)
Absolute magnetization: 0.0000 μB (∫|ρ↑−ρ↓|, with the PAW one-centre terms)
E sigma→0 (E₀):  -118421.528186 eV

Our DFT code, spin-polarised r²SCAN, polymorph F1 (state F1-1), seeded moments: opposed 2 (some lines and columns)
Crystal: 42 atoms, lattice volume = 664.774 Å³
Starting moments: Σ|m| = 42 μB on 42 of 42 sites
SCF iter   1: F=-118401.927605 eV  dr2=3.88e1  M=0.000 μB ∫|m|=7.262 μB
SCF iter   2: F=-118414.801616 eV  dr2=1.57e1  M=0.000 μB ∫|m|=5.771 μB
SCF iter  11: F=-118421.528000 eV  dr2=1.76e-4  M=0.000 μB ∫|m|=0.048 μB
SCF iter  20: F=-118421.528186 eV  dr2=1.91e-10  M=0.000 μB ∫|m|=0.000 μB
SCF converged after 20 iterations
Magnetization: 0.0000 μB (177.0000 up, 177.0000 down)
Absolute magnetization: 0.0000 μB (∫|ρ↑−ρ↓|, with the PAW one-centre terms)
E sigma→0 (E₀):  -118421.528186 eV

Our DFT code, spin-polarised r²SCAN, polymorph F2 (state F2-1), seeded moments: parallel (some lines and columns)
Crystal: 42 atoms, lattice volume = 667.435 Å³
Starting moments: Σ|m| = 42 μB on 42 of 42 sites
SCF iter   1: F=-118402.290872 eV  dr2=3.99e1  M=0.000 μB ∫|m|=6.300 μB
SCF iter   2: F=-118415.104344 eV  dr2=1.63e1  M=0.000 μB ∫|m|=4.674 μB
SCF iter  11: F=-118421.514450 eV  dr2=1.70e-4  M=0.000 μB ∫|m|=0.077 μB
SCF iter  20: F=-118421.514667 eV  dr2=8.42e-10  M=0.000 μB ∫|m|=0.000 μB
SCF converged after 20 iterations
Magnetization: 0.0000 μB (177.0000 up, 177.0000 down)
Absolute magnetization: 0.0000 μB (∫|ρ↑−ρ↓|, with the PAW one-centre terms)
E sigma→0 (E₀):  -118421.514667 eV

Our DFT code, spin-polarised r²SCAN, polymorph F2 (state F2-1), seeded moments: opposed 1 (some lines and columns)
Crystal: 42 atoms, lattice volume = 667.435 Å³
Starting moments: Σ|m| = 42 μB on 42 of 42 sites
SCF iter   1: F=-118401.268666 eV  dr2=3.97e1  M=0.000 μB ∫|m|=7.827 μB
SCF iter   2: F=-118414.504876 eV  dr2=1.62e1  M=0.000 μB ∫|m|=6.204 μB
SCF iter  11: F=-118421.514445 eV  dr2=2.32e-4  M=0.000 μB ∫|m|=0.052 μB
SCF iter  20: F=-118421.514667 eV  dr2=4.20e-10  M=0.000 μB ∫|m|=0.000 μB
SCF converged after 20 iterations
Magnetization: 0.0000 μB (177.0000 up, 177.0000 down)
Absolute magnetization: 0.0001 μB (∫|ρ↑−ρ↓|, with the PAW one-centre terms)
E sigma→0 (E₀):  -118421.514667 eV

Our DFT code, spin-polarised r²SCAN, polymorph F2 (state F2-1), seeded moments: opposed 2 (some lines and columns)
Crystal: 42 atoms, lattice volume = 667.435 Å³
Starting moments: Σ|m| = 42 μB on 42 of 42 sites
SCF iter   1: F=-118401.329440 eV  dr2=3.97e1  M=0.000 μB ∫|m|=7.301 μB
SCF iter   2: F=-118414.571205 eV  dr2=1.62e1  M=0.000 μB ∫|m|=5.773 μB
SCF iter  11: F=-118421.514439 eV  dr2=2.30e-4  M=0.000 μB ∫|m|=0.054 μB
SCF iter  21: F=-118421.514667 eV  dr2=1.79e-10  M=0.000 μB ∫|m|=0.000 μB
SCF converged after 21 iterations
Magnetization: 0.0000 μB (177.0000 up, 177.0000 down)
Absolute magnetization: 0.0001 μB (∫|ρ↑−ρ↓|, with the PAW one-centre terms)
E sigma→0 (E₀):  -118421.514667 eV

Our DFT code, spin-polarised r²SCAN, polymorph F3 (state F2-4), seeded moments: parallel (some lines and columns)
Crystal: 42 atoms, lattice volume = 665.181 Å³
Starting moments: Σ|m| = 42 μB on 42 of 42 sites
SCF iter   1: F=-118403.073744 eV  dr2=3.85e1  M=0.000 μB ∫|m|=6.293 μB
SCF iter   2: F=-118415.300223 eV  dr2=1.59e1  M=0.000 μB ∫|m|=4.670 μB
SCF iter  11: F=-118421.444033 eV  dr2=1.53e-4  M=0.000 μB ∫|m|=0.075 μB
SCF iter  20: F=-118421.444241 eV  dr2=6.15e-10  M=0.000 μB ∫|m|=0.000 μB
SCF converged after 20 iterations
Magnetization: 0.0000 μB (177.0000 up, 177.0000 down)
Absolute magnetization: 0.0000 μB (∫|ρ↑−ρ↓|, with the PAW one-centre terms)
E sigma→0 (E₀):  -118421.444241 eV

Our DFT code, spin-polarised r²SCAN, polymorph F3 (state F2-4), seeded moments: opposed 1 (some lines and columns)
Crystal: 42 atoms, lattice volume = 665.181 Å³
Starting moments: Σ|m| = 42 μB on 42 of 42 sites
SCF iter   1: F=-118401.965137 eV  dr2=3.85e1  M=0.000 μB ∫|m|=7.596 μB
SCF iter   2: F=-118414.699167 eV  dr2=1.58e1  M=0.000 μB ∫|m|=6.024 μB
SCF iter  11: F=-118421.444029 eV  dr2=2.10e-4  M=0.000 μB ∫|m|=0.053 μB
SCF iter  21: F=-118421.444241 eV  dr2=1.70e-10  M=0.000 μB ∫|m|=0.000 μB
SCF converged after 21 iterations
Magnetization: 0.0000 μB (177.0000 up, 177.0000 down)
Absolute magnetization: 0.0001 μB (∫|ρ↑−ρ↓|, with the PAW one-centre terms)
E sigma→0 (E₀):  -118421.444241 eV

Our DFT code, spin-polarised r²SCAN, polymorph F3 (state F2-4), seeded moments: opposed 2 (some lines and columns)
Crystal: 42 atoms, lattice volume = 665.181 Å³
Starting moments: Σ|m| = 42 μB on 42 of 42 sites
SCF iter   1: F=-118402.166360 eV  dr2=3.84e1  M=0.000 μB ∫|m|=7.263 μB
SCF iter   2: F=-118414.770193 eV  dr2=1.58e1  M=0.000 μB ∫|m|=5.762 μB
SCF iter  11: F=-118421.444032 eV  dr2=2.16e-4  M=0.000 μB ∫|m|=0.050 μB
SCF iter  20: F=-118421.444241 eV  dr2=4.70e-10  M=0.000 μB ∫|m|=0.000 μB
SCF converged after 20 iterations
Magnetization: 0.0000 μB (177.0000 up, 177.0000 down)
Absolute magnetization: 0.0001 μB (∫|ρ↑−ρ↓|, with the PAW one-centre terms)
E sigma→0 (E₀):  -118421.444241 eV

Our DFT code, spin-polarised r²SCAN, polymorph S18, seeded moments: parallel (some lines and columns)
Crystal: 42 atoms, lattice volume = 657.149 Å³
Starting moments: Σ|m| = 42 μB on 42 of 42 sites
SCF iter   1: F=-118401.638520 eV  dr2=4.02e1  M=0.000 μB ∫|m|=6.313 μB
SCF iter   2: F=-118414.736083 eV  dr2=1.64e1  M=0.000 μB ∫|m|=4.680 μB
SCF iter  11: F=-118421.345040 eV  dr2=1.19e-4  M=0.000 μB ∫|m|=0.076 μB
SCF iter  20: F=-118421.345238 eV  dr2=2.60e-10  M=0.000 μB ∫|m|=0.000 μB
SCF converged after 20 iterations
Magnetization: 0.0000 μB (177.0000 up, 177.0000 down)
Absolute magnetization: 0.0000 μB (∫|ρ↑−ρ↓|, with the PAW one-centre terms)
E sigma→0 (E₀):  -118421.345238 eV

Our DFT code, spin-polarised r²SCAN, polymorph S18, seeded moments: opposed 1 (some lines and columns)
Crystal: 42 atoms, lattice volume = 657.149 Å³
Starting moments: Σ|m| = 42 μB on 42 of 42 sites
SCF iter   1: F=-118400.291666 eV  dr2=4.04e1  M=0.000 μB ∫|m|=7.840 μB
SCF iter   2: F=-118414.129720 eV  dr2=1.62e1  M=0.000 μB ∫|m|=6.138 μB
SCF iter  11: F=-118421.345070 eV  dr2=1.67e-4  M=0.000 μB ∫|m|=0.045 μB
SCF iter  20: F=-118421.345238 eV  dr2=3.87e-10  M=0.000 μB ∫|m|=0.000 μB
SCF converged after 20 iterations
Magnetization: 0.0000 μB (177.0000 up, 177.0000 down)
Absolute magnetization: 0.0000 μB (∫|ρ↑−ρ↓|, with the PAW one-centre terms)
E sigma→0 (E₀):  -118421.345238 eV

Our DFT code, spin-polarised r²SCAN, polymorph S18, seeded moments: opposed 2 (some lines and columns)
Crystal: 42 atoms, lattice volume = 657.149 Å³
Starting moments: Σ|m| = 42 μB on 42 of 42 sites
SCF iter   1: F=-118400.711056 eV  dr2=4.01e1  M=0.000 μB ∫|m|=7.042 μB
SCF iter   2: F=-118414.243375 eV  dr2=1.62e1  M=0.000 μB ∫|m|=5.586 μB
SCF iter  11: F=-118421.345051 eV  dr2=1.89e-4  M=0.000 μB ∫|m|=0.046 μB
SCF iter  20: F=-118421.345238 eV  dr2=6.74e-10  M=0.000 μB ∫|m|=0.000 μB
SCF converged after 20 iterations
Magnetization: 0.0000 μB (177.0000 up, 177.0000 down)
Absolute magnetization: 0.0000 μB (∫|ρ↑−ρ↓|, with the PAW one-centre terms)
E sigma→0 (E₀):  -118421.345238 eV

Our DFT code, spin-polarised r²SCAN, polymorph S19, seeded moments: parallel (some lines and columns)
Crystal: 42 atoms, lattice volume = 651.098 Å³
Starting moments: Σ|m| = 42 μB on 42 of 42 sites
SCF iter   1: F=-118402.579980 eV  dr2=3.85e1  M=0.000 μB ∫|m|=6.287 μB
SCF iter   2: F=-118415.100814 eV  dr2=1.56e1  M=0.000 μB ∫|m|=4.669 μB
SCF iter  11: F=-118421.285353 eV  dr2=9.11e-5  M=0.000 μB ∫|m|=0.067 μB
SCF iter  20: F=-118421.285522 eV  dr2=4.02e-10  M=0.000 μB ∫|m|=0.000 μB
SCF converged after 20 iterations
Magnetization: 0.0000 μB (177.0000 up, 177.0000 down)
Absolute magnetization: 0.0000 μB (∫|ρ↑−ρ↓|, with the PAW one-centre terms)
E sigma→0 (E₀):  -118421.285522 eV

Our DFT code, spin-polarised r²SCAN, polymorph S19, seeded moments: opposed 1 (some lines and columns)
Crystal: 42 atoms, lattice volume = 651.098 Å³
Starting moments: Σ|m| = 42 μB on 42 of 42 sites
SCF iter   1: F=-118401.429777 eV  dr2=3.85e1  M=0.000 μB ∫|m|=7.635 μB
SCF iter   2: F=-118414.519678 eV  dr2=1.55e1  M=0.000 μB ∫|m|=6.052 μB
SCF iter  11: F=-118421.285368 eV  dr2=1.60e-4  M=0.000 μB ∫|m|=0.037 μB
SCF iter  20: F=-118421.285522 eV  dr2=2.64e-10  M=0.000 μB ∫|m|=0.000 μB
SCF converged after 20 iterations
Magnetization: 0.0000 μB (177.0000 up, 177.0000 down)
Absolute magnetization: 0.0000 μB (∫|ρ↑−ρ↓|, with the PAW one-centre terms)
E sigma→0 (E₀):  -118421.285522 eV

Our DFT code, spin-polarised r²SCAN, polymorph S19, seeded moments: opposed 2 (some lines and columns)
Crystal: 42 atoms, lattice volume = 651.098 Å³
Starting moments: Σ|m| = 42 μB on 42 of 42 sites
SCF iter   1: F=-118401.457075 eV  dr2=3.87e1  M=0.000 μB ∫|m|=6.962 μB
SCF iter   2: F=-118414.593678 eV  dr2=1.55e1  M=0.000 μB ∫|m|=5.424 μB
SCF iter  11: F=-118421.285347 eV  dr2=1.55e-4  M=0.000 μB ∫|m|=0.048 μB
SCF iter  20: F=-118421.285522 eV  dr2=7.78e-11  M=0.000 μB ∫|m|=0.000 μB
SCF converged after 20 iterations
Magnetization: 0.0000 μB (177.0000 up, 177.0000 down)
Absolute magnetization: 0.0000 μB (∫|ρ↑−ρ↓|, with the PAW one-centre terms)
E sigma→0 (E₀):  -118421.285522 eV

Our DFT code, spin-polarised r²SCAN, polymorph S2, seeded moments: parallel (some lines and columns)
Crystal: 42 atoms, lattice volume = 664.407 Å³
Starting moments: Σ|m| = 42 μB on 42 of 42 sites
SCF iter   1: F=-118402.786449 eV  dr2=3.90e1  M=0.000 μB ∫|m|=6.274 μB
SCF iter   2: F=-118415.381517 eV  dr2=1.58e1  M=0.000 μB ∫|m|=4.662 μB
SCF iter  11: F=-118421.539175 eV  dr2=1.39e-4  M=0.000 μB ∫|m|=0.077 μB
SCF iter  20: F=-118421.539380 eV  dr2=4.79e-10  M=0.000 μB ∫|m|=0.000 μB
SCF converged after 20 iterations
Magnetization: 0.0000 μB (177.0000 up, 177.0000 down)
Absolute magnetization: 0.0000 μB (∫|ρ↑−ρ↓|, with the PAW one-centre terms)
E sigma→0 (E₀):  -118421.539380 eV

Our DFT code, spin-polarised r²SCAN, polymorph S2, seeded moments: opposed 1 (some lines and columns)
Crystal: 42 atoms, lattice volume = 664.407 Å³
Starting moments: Σ|m| = 42 μB on 42 of 42 sites
SCF iter   1: F=-118401.702172 eV  dr2=3.89e1  M=0.000 μB ∫|m|=7.858 μB
SCF iter   2: F=-118414.803634 eV  dr2=1.57e1  M=0.000 μB ∫|m|=6.271 μB
SCF iter  11: F=-118421.539183 eV  dr2=2.07e-4  M=0.000 μB ∫|m|=0.049 μB
SCF iter  20: F=-118421.539380 eV  dr2=7.82e-10  M=0.000 μB ∫|m|=0.000 μB
SCF converged after 20 iterations
Magnetization: 0.0000 μB (177.0000 up, 177.0000 down)
Absolute magnetization: 0.0001 μB (∫|ρ↑−ρ↓|, with the PAW one-centre terms)
E sigma→0 (E₀):  -118421.539380 eV

Our DFT code, spin-polarised r²SCAN, polymorph S2, seeded moments: opposed 2 (some lines and columns)
Crystal: 42 atoms, lattice volume = 664.407 Å³
Starting moments: Σ|m| = 42 μB on 42 of 42 sites
SCF iter   1: F=-118401.702983 eV  dr2=3.90e1  M=0.000 μB ∫|m|=7.355 μB
SCF iter   2: F=-118414.868124 eV  dr2=1.57e1  M=0.000 μB ∫|m|=5.812 μB
SCF iter  11: F=-118421.539181 eV  dr2=2.02e-4  M=0.000 μB ∫|m|=0.051 μB
SCF iter  20: F=-118421.539380 eV  dr2=1.03e-9  M=0.000 μB ∫|m|=0.000 μB
SCF converged after 20 iterations
Magnetization: 0.0000 μB (177.0000 up, 177.0000 down)
Absolute magnetization: 0.0001 μB (∫|ρ↑−ρ↓|, with the PAW one-centre terms)
E sigma→0 (E₀):  -118421.539380 eV

Our DFT code, spin-polarised r²SCAN, polymorph S26 (state S20), seeded moments: parallel (some lines and columns)
Crystal: 42 atoms, lattice volume = 666.022 Å³
Starting moments: Σ|m| = 42 μB on 42 of 42 sites
SCF iter   1: F=-118402.891798 eV  dr2=3.87e1  M=0.000 μB ∫|m|=6.272 μB
SCF iter   2: F=-118415.348815 eV  dr2=1.58e1  M=0.000 μB ∫|m|=4.660 μB
SCF iter  11: F=-118421.428271 eV  dr2=1.47e-4  M=0.000 μB ∫|m|=0.079 μB
SCF iter  20: F=-118421.428486 eV  dr2=3.44e-10  M=0.000 μB ∫|m|=0.000 μB
SCF converged after 20 iterations
Magnetization: 0.0000 μB (177.0000 up, 177.0000 down)
Absolute magnetization: 0.0000 μB (∫|ρ↑−ρ↓|, with the PAW one-centre terms)
E sigma→0 (E₀):  -118421.428486 eV

Our DFT code, spin-polarised r²SCAN, polymorph S26 (state S20), seeded moments: opposed 1 (some lines and columns)
Crystal: 42 atoms, lattice volume = 666.022 Å³
Starting moments: Σ|m| = 42 μB on 42 of 42 sites
SCF iter   1: F=-118401.828927 eV  dr2=3.86e1  M=0.000 μB ∫|m|=7.536 μB
SCF iter   2: F=-118414.755772 eV  dr2=1.57e1  M=0.000 μB ∫|m|=5.983 μB
SCF iter  11: F=-118421.428275 eV  dr2=2.19e-4  M=0.000 μB ∫|m|=0.051 μB
SCF iter  20: F=-118421.428486 eV  dr2=8.99e-10  M=0.000 μB ∫|m|=0.000 μB
SCF converged after 20 iterations
Magnetization: 0.0000 μB (177.0000 up, 177.0000 down)
Absolute magnetization: 0.0001 μB (∫|ρ↑−ρ↓|, with the PAW one-centre terms)
E sigma→0 (E₀):  -118421.428486 eV

Our DFT code, spin-polarised r²SCAN, polymorph S26 (state S20), seeded moments: opposed 2 (some lines and columns)
Crystal: 42 atoms, lattice volume = 666.022 Å³
Starting moments: Σ|m| = 42 μB on 42 of 42 sites
SCF iter   1: F=-118402.030192 eV  dr2=3.86e1  M=0.000 μB ∫|m|=6.929 μB
SCF iter   2: F=-118414.851980 eV  dr2=1.57e1  M=0.000 μB ∫|m|=5.482 μB
SCF iter  11: F=-118421.428271 eV  dr2=2.16e-4  M=0.000 μB ∫|m|=0.052 μB
SCF iter  20: F=-118421.428486 eV  dr2=3.96e-10  M=0.000 μB ∫|m|=0.000 μB
SCF converged after 20 iterations
Magnetization: 0.0000 μB (177.0000 up, 177.0000 down)
Absolute magnetization: 0.0001 μB (∫|ρ↑−ρ↓|, with the PAW one-centre terms)
E sigma→0 (E₀):  -118421.428486 eV

Our DFT code, spin-polarised r²SCAN, polymorph S5, seeded moments: parallel (some lines and columns)
Crystal: 42 atoms, lattice volume = 664.249 Å³
Starting moments: Σ|m| = 42 μB on 42 of 42 sites
SCF iter   1: F=-118402.711792 eV  dr2=3.91e1  M=0.000 μB ∫|m|=6.275 μB
SCF iter   2: F=-118415.333782 eV  dr2=1.59e1  M=0.000 μB ∫|m|=4.662 μB
SCF iter  11: F=-118421.517788 eV  dr2=1.40e-4  M=0.000 μB ∫|m|=0.077 μB
SCF iter  20: F=-118421.517991 eV  dr2=5.08e-10  M=0.000 μB ∫|m|=0.000 μB
SCF converged after 20 iterations
Magnetization: 0.0000 μB (177.0000 up, 177.0000 down)
Absolute magnetization: 0.0000 μB (∫|ρ↑−ρ↓|, with the PAW one-centre terms)
E sigma→0 (E₀):  -118421.517991 eV

Our DFT code, spin-polarised r²SCAN, polymorph S5, seeded moments: opposed 1 (some lines and columns)
Crystal: 42 atoms, lattice volume = 664.249 Å³
Starting moments: Σ|m| = 42 μB on 42 of 42 sites
SCF iter   1: F=-118401.542869 eV  dr2=3.91e1  M=0.000 μB ∫|m|=7.706 μB
SCF iter   2: F=-118414.743869 eV  dr2=1.58e1  M=0.000 μB ∫|m|=6.106 μB
SCF iter  11: F=-118421.517795 eV  dr2=2.02e-4  M=0.000 μB ∫|m|=0.050 μB
SCF iter  21: F=-118421.517991 eV  dr2=1.56e-10  M=0.000 μB ∫|m|=0.000 μB
SCF converged after 21 iterations
Magnetization: 0.0000 μB (177.0000 up, 177.0000 down)
Absolute magnetization: 0.0000 μB (∫|ρ↑−ρ↓|, with the PAW one-centre terms)
E sigma→0 (E₀):  -118421.517991 eV

Our DFT code, spin-polarised r²SCAN, polymorph S5, seeded moments: opposed 2 (some lines and columns)
Crystal: 42 atoms, lattice volume = 664.249 Å³
Starting moments: Σ|m| = 42 μB on 42 of 42 sites
SCF iter   1: F=-118401.814554 eV  dr2=3.89e1  M=0.000 μB ∫|m|=6.958 μB
SCF iter   2: F=-118414.841576 eV  dr2=1.58e1  M=0.000 μB ∫|m|=5.504 μB
SCF iter  11: F=-118421.517789 eV  dr2=2.10e-4  M=0.000 μB ∫|m|=0.049 μB
SCF iter  21: F=-118421.517991 eV  dr2=1.40e-10  M=0.000 μB ∫|m|=0.000 μB
SCF converged after 21 iterations
Magnetization: 0.0000 μB (177.0000 up, 177.0000 down)
Absolute magnetization: 0.0000 μB (∫|ρ↑−ρ↓|, with the PAW one-centre terms)
E sigma→0 (E₀):  -118421.517991 eV

Our DFT code, spin-polarised r²SCAN, polymorph S804, seeded moments: parallel (some lines and columns)
Crystal: 42 atoms, lattice volume = 591.454 Å³
Starting moments: Σ|m| = 42 μB on 42 of 42 sites
SCF iter   1: F=-118399.949184 eV  dr2=3.96e1  M=0.000 μB ∫|m|=6.261 μB
SCF iter   2: F=-118412.486798 eV  dr2=1.73e1  M=0.000 μB ∫|m|=4.603 μB
SCF iter  10: F=-118420.054332 eV  dr2=3.50e-4  M=0.000 μB ∫|m|=0.344 μB
SCF iter  19: F=-118420.057136 eV  dr2=5.31e-9  M=0.000 μB ∫|m|=0.000 μB
SCF converged after 19 iterations
Magnetization: 0.0000 μB (177.0000 up, 177.0000 down)
Absolute magnetization: 0.0001 μB (∫|ρ↑−ρ↓|, with the PAW one-centre terms)
E sigma→0 (E₀):  -118420.057136 eV

Our DFT code, spin-polarised r²SCAN, polymorph S804, seeded moments: opposed 1 (some lines and columns)
Crystal: 42 atoms, lattice volume = 591.454 Å³
Starting moments: Σ|m| = 42 μB on 42 of 42 sites
SCF iter   1: F=-118399.028825 eV  dr2=3.94e1  M=0.000 μB ∫|m|=7.478 μB
SCF iter   2: F=-118411.892539 eV  dr2=1.72e1  M=0.000 μB ∫|m|=5.904 μB
SCF iter  11: F=-118420.056905 eV  dr2=1.55e-4  M=0.000 μB ∫|m|=0.064 μB
SCF iter  20: F=-118420.057136 eV  dr2=5.28e-10  M=0.000 μB ∫|m|=0.000 μB
SCF converged after 20 iterations
Magnetization: 0.0000 μB (177.0000 up, 177.0000 down)
Absolute magnetization: 0.0000 μB (∫|ρ↑−ρ↓|, with the PAW one-centre terms)
E sigma→0 (E₀):  -118420.057136 eV

Our DFT code, spin-polarised r²SCAN, polymorph S804, seeded moments: opposed 2 (some lines and columns)
Crystal: 42 atoms, lattice volume = 591.454 Å³
Starting moments: Σ|m| = 42 μB on 42 of 42 sites
SCF iter   1: F=-118399.072547 eV  dr2=3.94e1  M=0.000 μB ∫|m|=6.916 μB
SCF iter   2: F=-118411.952901 eV  dr2=1.72e1  M=0.000 μB ∫|m|=5.440 μB
SCF iter  11: F=-118420.056891 eV  dr2=1.41e-4  M=0.000 μB ∫|m|=0.070 μB
SCF iter  20: F=-118420.057136 eV  dr2=3.14e-10  M=0.000 μB ∫|m|=0.000 μB
SCF converged after 20 iterations
Magnetization: 0.0000 μB (177.0000 up, 177.0000 down)
Absolute magnetization: 0.0000 μB (∫|ρ↑−ρ↓|, with the PAW one-centre terms)
E sigma→0 (E₀):  -118420.057136 eV
